# Excerpts of the magnetic runs: Ba4Ti3Si3

These runs are our DFT code's, and start from VASP's structure. Unless another functional is named they are based on r²SCAN, with a Hubbard U where the polymorph has one.

Ba4Ti3Si3 is treated as an alloy, with no charges.

Starting structure, polymorph S1, as r²SCAN+rVV10 relaxed it
atoms  volume (Å³ an atom)
20     34.471

The state that goes on, after relaxation of the cell and atoms in r²SCAN+D4, polymorph S1
state    atoms  volume (Å³ an atom)  space group  E (eV)        gap (eV)  moments (μB)
start 1  20     34.306               P4/nmm       -66585.74836  0.0       Ti +0.77,+0.77,+0.84,+0.84,+0.84,+0.84 Ba -0.12,+0.09,+0.09,+0.02,+0.09,-0.12,+0.02,+0.09

The primitive cell to which the supercells and wavevectors below refer, and its spins, polymorph S1
a =   4.2455   0.0000   0.0002  (Å; length 4.245)
b =   0.0000   4.2455  -0.0002  (Å; length 4.246)
c =   0.0021  -0.0021  38.0663  (Å; length 38.066)
element  fractional position   moment (μB)
Ti       0.5005 0.5004 0.4999  +0.77
Ti       0.0005 0.0004 0.4999  +0.77
Ti       0.0009 0.0000 0.2325  +0.84
Ti       0.0005 0.0009 0.7674  +0.84
Ti       0.5004 0.5010 0.7672  +0.84
Ti       0.5010 0.5000 0.2326  +0.84



Heisenberg fit, E = −Σ J s·s′ over pairs of unit spins within 13.5 Å, polymorph S1: 27 orders, rms energy 91.918 meV, rms miss of an order that is left out 45.419 meV
pair   distance (Å)  pairs a cell  J (meV)         error (meV)
Ti–Ti  3.00–3.00     12            not determined
Ti–Ti  4.25–4.25     12            not determined
Ti–Ti  6.00–6.00     12            not determined
Ti–Ti  6.71–6.71     24            not determined
Ti–Ti  8.49–8.49     12            not determined
Ti–Ti  9.01–9.01     12            not determined
Ti–Ti  9.49–9.49     24            not determined
Ti–Ti  10.17–10.18   4             not determined
Ti–Ti  10.61–10.61   16            not determined
Ti–Ti  10.82–10.82   24            not determined
Ti–Ti  11.02–11.03   16            not determined
Ti–Ti  11.81–11.82   16            not determined
Ti–Ti  12.01–12.01   12            not determined
Ti–Ti  12.19–12.19   32            not determined
Ti–Ti  12.38–12.38   24            not determined
Ti–Ti  12.74–12.74   12            not determined
Ti–Ti  13.25–13.26   16            not determined
Ti–Ti  13.43–13.43   24            not determined




No Monte Carlo for polymorph S1, as the fit doesn't determine the couplings: it misses an order that is left out by over two fifths of the rms energy
range of the orders' energies, a spin, over k_B (K): 251

The lowest order after its own relaxation in r²SCAN+D4, polymorph S1. A supercell has its own k-mesh, so this energy doesn't compare with the primitive cell's
state         atoms  volume (Å³ an atom)  space group  E (eV)         gap (eV)  moments (μB)
lowest order  40     34.304               P4mm         -133171.75474  0.0       Ti |m| 0.77 to 0.86



Our DFT code, the lowest of the runs with spin–orbit coupling, polymorph S1. Fully relativistic potentials give this energy a zero of its own
Magnetization: |M| = 6.3792 μB,  M = (-5.0184, +1.0474, +3.7965) μB
E sigma→0 (E₀):  -132942.808718 eV

On the structure relaxed in r2SCAN+D4, polymorph S1 (40 atoms, P4mm, 34.304 Å³ an atom). The gaps are between the points of a coarse k-mesh, and so are upper limits
method and order           E (eV)         gap (eV)  net moment (μB)  moments (μB)
r2SCAN+D4, lowest order    -133171.68906  0.0       -6.45            Ti |m| 0.78 to 0.87
r2SCAN+D4, parallel spins  -133171.36911  0.0       16.71            Ti |m| 0.78 to 0.87 Ba |m| 0.01 to 0.10
HSE06+D4, lowest order     -132916.19852  0.0       -8.19            Si |m| 0.08 to 0.10 Ti |m| 0.96 to 1.00 Ba |m| 0.01 to 0.15


Starting structure, polymorph S3, as r²SCAN+rVV10 relaxed it
atoms  volume (Å³ an atom)
20     35.072

The state that goes on, after relaxation of the cell and atoms in r²SCAN+D4, polymorph S3
state    atoms  volume (Å³ an atom)  space group  E (eV)        gap (eV)  moments (μB)
start 1  20     34.54                P4/nmm       -66585.72373  0.0       Ti +0.79,+0.79,+0.79,+0.89,+0.89,+0.79

The primitive cell to which the supercells and wavevectors below refer, and its spins, polymorph S3
a =   2.9962  -2.9962   0.0008  (Å; length 4.237)
b =   2.9963   2.9963   0.0006  (Å; length 4.237)
c =   0.0032  -0.0018  38.4744  (Å; length 38.474)
element  fractional position   moment (μB)
Ti       0.4306 0.9306 0.5318  +0.79
Ti       0.9305 0.4307 0.5318  +0.79
Ti       0.9307 0.4297 0.7975  +0.79
Ti       0.4284 0.9312 0.1647  +0.90
Ti       0.9285 0.4311 0.1647  +0.90
Ti       0.4306 0.9296 0.7975  +0.79


The order that is called the lowest from here on, polymorph S3
uudddduudddd in 100/011/002
By total energy a primitive cell, a run in another supercell lies below it, because the two supercells' parallel starts differ by more than its lead over that run. That can come from their k-meshes, or from a parallel start trapped in a higher state, which would flatter its supercell's orders, so this order may not be the lowest.

Heisenberg fit, E = −Σ J s·s′ over pairs of unit spins within 13.5 Å, polymorph S3: 12 orders, rms energy 59.467 meV, rms miss of an order that is left out 39.460 meV
pair   distance (Å)  pairs a cell  J (meV)         error (meV)
Ti–Ti  3.00–3.00     12            not determined
Ti–Ti  4.24–4.24     12            8.334           75.335
Ti–Ti  5.99–5.99     12            not determined
Ti–Ti  6.70–6.70     24            not determined
Ti–Ti  8.47–8.47     12            not determined
Ti–Ti  8.99–8.99     12            not determined
Ti–Ti  9.47–9.48     24            not determined
Ti–Ti  10.22–10.22   2             not determined
Ti–Ti  10.65–10.65   8             not determined
Ti–Ti  10.80–10.80   24            not determined
Ti–Ti  11.06–11.07   8             not determined
Ti–Ti  11.85–11.85   8             not determined
Ti–Ti  11.98–11.99   12            not determined
Ti–Ti  12.22–12.22   16            not determined
Ti–Ti  12.35–12.35   24            not determined
Ti–Ti  12.71–12.71   12            not determined
Ti–Ti  13.28–13.28   8             not determined
Ti–Ti  13.40–13.40   24            not determined

Our DFT code, HSE06, polymorph S3, the lowest order, run in supercell 100/011/002
Crystal: 40 atoms, lattice volume = 1381.614 Å³
Magnetization: -8.8158 μB (171.5921 up, 180.4079 down)
Absolute magnetization: 26.8839 μB (∫|ρ↑−ρ↓|, with the PAW one-centre terms)
E sigma→0 (E₀):  -132908.056680 eV

Our DFT code, HSE06, polymorph S3, a rival (uuuuuu in 100/010/001), run in supercell 100/011/002
Crystal: 40 atoms, lattice volume = 1381.614 Å³
Magnetization: 25.7216 μB (188.8608 up, 163.1392 down)
Absolute magnetization: 28.7348 μB (∫|ρ↑−ρ↓|, with the PAW one-centre terms)
E sigma→0 (E₀):  -132907.927458 eV


No Monte Carlo for polymorph S3, as the fit doesn't determine the couplings: it misses an order that is left out by over two fifths of the rms energy
range of the orders' energies, a spin, over k_B (K): 253

The lowest order after its own relaxation in r²SCAN+D4, polymorph S3. A supercell has its own k-mesh, so this energy doesn't compare with the primitive cell's
state         atoms  volume (Å³ an atom)  space group  E (eV)         gap (eV)  moments (μB)
lowest order  40     34.704               P4mm         -133171.58126  0.0       Ti |m| 0.79 to 0.88



Our DFT code, the lowest of the runs with spin–orbit coupling, polymorph S3. Fully relativistic potentials give this energy a zero of its own
Magnetization: |M| = 4.7899 μB,  M = (-0.0070, -0.0300, -4.7898) μB
E sigma→0 (E₀):  -132942.648434 eV

On the structure relaxed in r2SCAN+D4, polymorph S3 (40 atoms, P4mm, 34.704 Å³ an atom). The gaps are between the points of a coarse k-mesh, and so are upper limits
method and order           E (eV)         gap (eV)  net moment (μB)  moments (μB)
r2SCAN+D4, lowest order    -133171.54507  0.0       -4.67            Ti |m| 0.80 to 0.88
r2SCAN+D4, parallel spins  -133171.33983  0.0       14.44            Ti |m| 0.76 to 0.89
HSE06+D4, lowest order     -132915.45479  0.0       -5.25            Si |m| 0.03 to 0.11 Ti |m| 0.27 to 0.99 Ba |m| 0.01 to 0.30
runs in which some moments turned over or changed size, to under a third, and which so ended in another state than they started in: the third row

The lowest order's own cell after that relaxation, and its moments over 0.3 μB, polymorph S3
a =  -3.0077   3.0077  -0.0005  (Å; length 4.254)
b =   5.9968   5.9968   0.0008  (Å; length 8.481)
c =   2.9988   2.9989 -38.4815  (Å; length 38.714)
element  fractional position   moment (μB)
Ti       0.5695 0.7302 0.4703  +0.79
Ti       0.0695 0.4799 0.4708  +0.80
Ti       0.0697 0.6142 0.2016  -0.83
Ti       0.5710 0.5482 0.8346  -0.88
Ti       0.0710 0.2984 0.8340  -0.88
Ti       0.5697 0.8645 0.2011  -0.83
Ti       0.5695 0.2302 0.4703  +0.79
Ti       0.0695 0.9799 0.4708  +0.80
Ti       0.0697 0.1143 0.2016  -0.83
Ti       0.5710 0.0482 0.8346  -0.88
Ti       0.0710 0.7984 0.8340  -0.88
Ti       0.5697 0.3645 0.2011  -0.83

Our DFT code, HSE06+D4, polymorph S3: the lowest order once more, with slower mixing, since none of the final hybrid runs ended in it. It is on the structure that r²SCAN+D4 relaxed, at 500 eV and on a 4×2×1 k-mesh
Crystal: 40 atoms, lattice volume = 1388.155 Å³
Magnetization: -5.2528 μB (173.3736 up, 178.6264 down)
Absolute magnetization: 21.9379 μB (∫|ρ↑−ρ↓|, with the PAW one-centre terms)
E sigma→0 (E₀):  -132915.454989 eV
gap on that mesh (eV): 0.000
element  moment in r²SCAN (μB)  in HSE06 (μB)
Ti       +0.79                  +0.98
Ti       +0.80                  +0.97
Ti       -0.83                  -0.27
Ti       -0.88                  -0.99
Ti       -0.88                  -0.99
Ti       -0.83                  -0.28
Ti       +0.79                  +0.98
Ti       +0.80                  +0.97
Ti       -0.83                  -0.27
Ti       -0.88                  -0.99
Ti       -0.88                  -0.99
Ti       -0.83                  -0.28
runs in which some moments turned over or changed size, to under a third, and which so ended in another state than they started in: this one

Starting structure, polymorph S5, as r²SCAN+rVV10 relaxed it
atoms  volume (Å³ an atom)
40     34.261

The state that goes on, after relaxation of the cell and atoms in r²SCAN+D4, polymorph S5
state    atoms  volume (Å³ an atom)  space group  E (eV)         gap (eV)  moments (μB)
start 1  40     34.086               P4mm         -133171.08998  0.0       Ti |m| 0.76 to 0.86 Ba |m| 0.03 to 0.19

The primitive cell to which the supercells and wavevectors below refer, and its spins, polymorph S5
a =   3.0152  -3.0152  -0.0001  (Å; length 4.264)
b =   3.0098   3.0098  -0.0002  (Å; length 4.256)
c =  -0.0044  -0.0010  75.1192  (Å; length 75.119)
element  fractional position   moment (μB)
Ti       0.5917 0.0930 0.7645  +0.76
Ti       0.0917 0.5931 0.7645  +0.76
Ti       0.0930 0.5944 0.8999  +0.82
Ti       0.0918 0.5930 0.6295  +0.84
Ti       0.5918 0.0930 0.6294  +0.85
Ti       0.5930 0.0944 0.8999  +0.82
Ti       0.0968 0.5978 0.2160  +0.77
Ti       0.5968 0.0979 0.2159  +0.77
Ti       0.5965 0.0969 0.3504  +0.85
Ti       0.0967 0.5976 0.1305  +0.80
Ti       0.5967 0.0975 0.1306  +0.80
Ti       0.0965 0.5969 0.3505  +0.86


The order that is called the lowest from here on, polymorph S5
uudddddduuuuuudddddduuuu in 200/010/001

Heisenberg fit, E = −Σ J s·s′ over pairs of unit spins within 13.5 Å, polymorph S5: 27 orders, rms energy 234.228 meV, rms miss of an order that is left out 84.288 meV
pair   distance (Å)  pairs a cell  J (meV)         error (meV)
Ti–Ti  3.01–3.01     24            -19.659         40.317
Ti–Ti  4.26–4.26     24            27.498          25.996
Ti–Ti  6.02–6.03     24            not determined
Ti–Ti  6.41–6.42     2             not determined
Ti–Ti  6.73–6.74     48            not determined
Ti–Ti  7.09–7.09     8             -1.480          4.816
Ti–Ti  7.70–7.71     8             not determined
Ti–Ti  8.51–8.53     24            not determined
Ti–Ti  8.80–8.80     8             not determined
Ti–Ti  9.04–9.04     24            not determined
Ti–Ti  9.30–9.31     16            not determined
Ti–Ti  9.52–9.53     48            not determined
Ti–Ti  10.10–10.18   6             not determined
Ti–Ti  10.53–10.67   32            not determined
Ti–Ti  10.85–11.03   72            not determined
Ti–Ti  11.08–11.08   8             not determined
Ti–Ti  11.48–11.49   16            not determined
Ti–Ti  11.76–11.83   24            not determined
Ti–Ti  12.05–12.21   72            not determined
Ti–Ti  12.41–12.61   56            not determined
Ti–Ti  12.62–12.79   32            not determined
Ti–Ti  13.20–13.28   24            not determined
Ti–Ti  13.46–13.48   48            not determined
a spin had nearly vanished in some of the runs that this fit was given, which can distort the couplings




No Monte Carlo for polymorph S5, as the fit doesn't determine the couplings: the nearest pair's is undetermined, or its error is over half of the largest
range of the orders' energies, a spin, over k_B (K): 376
a spin had nearly vanished in some of the runs, so this range can include the cost of losing it, and not only that of turning spins

The lowest order after its own relaxation in r²SCAN+D4, polymorph S5. A supercell has its own k-mesh, so this energy doesn't compare with the primitive cell's
state         atoms  volume (Å³ an atom)  space group  E (eV)         gap (eV)  moments (μB)
lowest order  80     34.459               P4mm         -266342.80827  0.0       Ti |m| 0.69 to 0.86

On the structure relaxed in r2SCAN+D4, polymorph S5 (80 atoms, P4mm, 34.459 Å³ an atom). The gaps are between the points of a coarse k-mesh, and so are upper limits
method and order           E (eV)         gap (eV)  net moment (μB)  moments (μB)
r2SCAN+D4, lowest order    -266342.67983  0.0       -0.26            Ti |m| 0.71 to 0.86
r2SCAN+D4, parallel spins  -266341.92819  0.0       31.12            Ti |m| 0.75 to 0.86 Ba |m| 0.01 to 0.10
HSE06+D4, lowest order     -265830.73568  0.0       -4.69            Si |m| 0.02 to 0.10 Ti |m| 0.01 to 1.00 Ba |m| 0.03 to 0.29
runs in which some moments turned over or changed size, to under a third, and which so ended in another state than they started in: the third row

The lowest order's own cell after that relaxation, and its moments over 0.3 μB, polymorph S5
a =  -3.0244  -3.0244   0.0001  (Å; length 4.277)
b =  -6.0236   6.0236   0.0001  (Å; length 8.519)
c =   0.0027   0.0001 -75.6593  (Å; length 75.659)
element  fractional position   moment (μB)
Ti       0.9065 0.2039 0.2356  +0.76
Ti       0.4065 0.4539 0.2352  +0.76
Ti       0.4055 0.4534 0.0992  -0.84
Ti       0.4066 0.4538 0.3714  -0.84
Ti       0.9065 0.2038 0.3716  -0.85
Ti       0.9055 0.2034 0.0994  -0.83
Ti       0.4027 0.4518 0.7850  -0.69
Ti       0.9027 0.2018 0.7847  -0.69
Ti       0.9034 0.2020 0.6485  +0.86
Ti       0.4028 0.4519 0.8694  +0.74
Ti       0.9028 0.2019 0.8696  +0.74
Ti       0.4034 0.4520 0.6488  +0.85
Ti       0.9065 0.7039 0.2356  +0.76
Ti       0.4065 0.9539 0.2352  +0.76
Ti       0.4055 0.9534 0.0992  -0.84
Ti       0.4066 0.9538 0.3714  -0.84
Ti       0.9065 0.7038 0.3716  -0.85
Ti       0.9055 0.7034 0.0994  -0.83
Ti       0.4027 0.9518 0.7850  -0.69
Ti       0.9027 0.7018 0.7847  -0.69
Ti       0.9034 0.7020 0.6485  +0.86
Ti       0.4028 0.9519 0.8694  +0.74
Ti       0.9028 0.7019 0.8696  +0.74
Ti       0.4034 0.9520 0.6488  +0.85

Our DFT code, HSE06+D4, polymorph S5: the lowest order once more, with slower mixing, since none of the final hybrid runs ended in it. It is on the structure that r²SCAN+D4 relaxed, at 500 eV and on a 4×2×1 k-mesh
It didn't reach self-consistency.
